# Inelastic neutron scattering: Na4SrTe2F2, polymorph S202

The nominal charges in Na4SrTe2F2 are Na +1, Sr +2, Te -2 and F -1.

Inelastic neutron scattering of polymorph S202: peaks of a powder's coherent one-phonon spectrum at 20 K, from the learned potential's phonons, averaged over Q from 2 to 10 1/Å
A peak is a bin, 0.61 meV wide, that stands over three combined standard errors above the dip between it and any higher one. The search starts after the first bin that lies wholly above 0.1 THz, and at most the ten highest are listed.
| Energy (meV) | THz | S (fm² per meV and atom) | Standard error of S over ten batches of directions |
| --- | --- | --- | --- |
| 8.2 | 1.99 | 0.1421 | ±0.0017 |
| 11.3 | 2.73 | 0.1336 | ±0.0014 |
| 13.1 | 3.18 | 0.1114 | ±0.0018 |
| 14.4 | 3.47 | 0.1290 | ±0.0022 |
| 17.4 | 4.21 | 0.1142 | ±0.0020 |
| 22.3 | 5.39 | 0.1331 | ±0.0017 |
| 25.4 | 6.13 | 0.0765 | ±0.0019 |
| 27.8 | 6.72 | 0.0599 | ±0.0012 |
| 32.1 | 7.76 | 0.0619 | ±0.0014 |
| 33.9 | 8.20 | 0.0477 | ±0.0016 |

Limits and warnings
The bars cover the sampling alone. Incoherent scattering, absorption, scattering by several phonons and the modes' widths are left out, as is which Q and E an instrument can reach.
In S202 48% of the rms force at 600 K isn't harmonic, so its values at that temperature and above are rough.
No separate long-range electric term is added to the phonons, so the splitting of longitudinal from transverse optical modes is missing at Γ and rough near it.

Wall time and hardware
The phonons, the pair distributions and the neutron spectra together, in the learned potential, for S202 (36 atoms in the cell): 43 s on one H100 and 20 CPU cores, both shared with up to five other calculations.
